# Tests for magnetic moments: LaYb2Ge3F19

The nominal charges in LaYb2Ge3F19 are La +3, Yb +2, Ge +4 and F -1.

Our DFT code, spin-polarised r²SCAN+U with U in eV of Yb 3.32 (matched to HSE06), polymorph S16, seeded moments: free atoms (some lines and columns)
Crystal: 50 atoms, lattice volume = 688.394 Å³
Starting moments: Σ|m| = 3.6 μB on 4 of 50 sites
SCF iter   1: F=-107397.044340 eV  dr2=1.55e4  M=0.074 μB ∫|m|=0.292 μB
SCF iter   2: F=-120980.105496 eV  dr2=2.95e3  M=0.293 μB ∫|m|=1.198 μB
SCF iter  17: F=-124397.194000 eV  dr2=4.35e-1  M=4.000 μB ∫|m|=4.206 μB
SCF iter  33: F=-124397.513729 eV  dr2=6.58e-6  M=4.000 μB ∫|m|=4.116 μB
SCF converged after 33 iterations
Magnetization: 4.0000 μB (236.0000 up, 232.0000 down)
Absolute magnetization: 4.1186 μB (∫|ρ↑−ρ↓|, with the PAW one-centre terms)
E sigma→0 (E₀):  -124397.513729 eV

Our DFT code, spin-polarised r²SCAN+U with U in eV of Yb 3.32 (matched to HSE06), polymorph S16, a start without moments: nominal charges (some lines and columns)
Crystal: 50 atoms, lattice volume = 688.394 Å³
SCF iter   1: dr2=1.55e4  M=0.000 μB ∫|m|=0.000 μB
SCF iter   2: dr2=5.12e3  M=0.000 μB ∫|m|=0.000 μB
SCF iter   9: dr2=9.72e-3  M=0.000 μB ∫|m|=0.000 μB
SCF iter  16: F=-124397.528238 eV  dr2=4.58e-8  M=0.000 μB ∫|m|=4.111 μB
SCF converged after 16 iterations
Magnetization: 0.0000 μB (234.0000 up, 234.0000 down)
Absolute magnetization: 4.1149 μB (∫|ρ↑−ρ↓|, with the PAW one-centre terms)
E sigma→0 (E₀):  -124397.528238 eV

Our DFT code, spin-polarised r²SCAN+U with U in eV of Yb 3.32 (matched to HSE06), polymorph S16, seeded moments: last state (some lines and columns)
Crystal: 50 atoms, lattice volume = 688.394 Å³
Starting moments: Σ|m| = 3.88 μB on 4 of 50 sites
SCF iter   1: dr2=1.55e4  M=0.074 μB ∫|m|=0.319 μB
SCF iter   2: dr2=2.96e3  M=0.334 μB ∫|m|=1.277 μB
SCF iter  20: F=-124394.098683 eV  dr2=4.35e0  M=4.000 μB ∫|m|=4.488 μB
SCF iter  39: F=-124397.527390 eV  dr2=4.76e-6  M=4.000 μB ∫|m|=4.117 μB
SCF converged after 39 iterations
Magnetization: 4.0000 μB (236.0000 up, 232.0000 down)
Absolute magnetization: 4.1206 μB (∫|ρ↑−ρ↓|, with the PAW one-centre terms)
E sigma→0 (E₀):  -124397.527390 eV

Our DFT code, spin-polarised r²SCAN+U with U in eV of Yb 3.32 (matched to HSE06), polymorph S31, seeded moments: free atoms (some lines and columns)
Crystal: 25 atoms, lattice volume = 340.866 Å³
Starting moments: Σ|m| = 1.79 μB on 2 of 25 sites
SCF iter   1: F=-53718.095574 eV  dr2=7.73e3  M=0.046 μB ∫|m|=0.160 μB
SCF iter   2: F=-60606.151093 eV  dr2=1.35e3  M=0.484 μB ∫|m|=0.739 μB
SCF iter  10: F=-60600.915341 eV  dr2=1.78e3  M=0.449 μB ∫|m|=0.979 μB
SCF iter  19: F=-62198.737621 eV  dr2=1.05e-7  M=0.000 μB ∫|m|=2.055 μB
SCF converged after 19 iterations
Magnetization: 0.0000 μB (117.0000 up, 117.0000 down)
Absolute magnetization: 2.0565 μB (∫|ρ↑−ρ↓|, with the PAW one-centre terms)
E sigma→0 (E₀):  -62198.737621 eV

Our DFT code, spin-polarised r²SCAN+U with U in eV of Yb 3.32 (matched to HSE06), polymorph S31, a start without moments: nominal charges (some lines and columns)
Crystal: 25 atoms, lattice volume = 340.866 Å³
SCF iter   1: dr2=7.74e3  M=0.000 μB ∫|m|=0.000 μB
SCF iter   2: dr2=1.37e3  M=0.000 μB ∫|m|=0.000 μB
SCF iter  31: F=-62195.443486 eV  dr2=2.21e-1  M=0.000 μB ∫|m|=0.000 μB
SCF iter  60: F=-62195.700720 eV  dr2=4.66e-6  M=0.000 μB ∫|m|=0.000 μB
SCF converged after 60 iterations
Magnetization: 0.0000 μB (117.0000 up, 117.0000 down)
Absolute magnetization: 0.0000 μB (∫|ρ↑−ρ↓|)
E sigma→0 (E₀):  -62195.686681 eV

Our DFT code, spin-polarised r²SCAN+U with U in eV of Yb 3.32 (matched to HSE06), polymorph S31, seeded moments: last state (some lines and columns)
Crystal: 25 atoms, lattice volume = 340.866 Å³
Starting moments: Σ|m| = 1.95 μB on 2 of 25 sites
SCF iter   1: dr2=7.74e3  M=0.049 μB ∫|m|=0.169 μB
SCF iter   2: dr2=1.34e3  M=0.547 μB ∫|m|=0.850 μB
SCF iter  15: F=-62196.669334 eV  dr2=2.06e0  M=2.000 μB ∫|m|=2.059 μB
SCF iter  29: F=-62198.727501 eV  dr2=5.37e-6  M=2.000 μB ∫|m|=2.059 μB
SCF converged after 29 iterations
Magnetization: 2.0000 μB (118.0000 up, 116.0000 down)
Absolute magnetization: 2.0605 μB (∫|ρ↑−ρ↓|, with the PAW one-centre terms)
E sigma→0 (E₀):  -62198.727501 eV

Our DFT code, spin-polarised r²SCAN+U with U in eV of Yb 3.3 (matched to HSE06), polymorph S42, seeded moments: free atoms (some lines and columns)
Crystal: 50 atoms, lattice volume = 722.887 Å³
Starting moments: Σ|m| = 3.61 μB on 4 of 50 sites
SCF iter   1: F=-99994.503653 eV  dr2=2.36e4  M=0.415 μB ∫|m|=0.541 μB
SCF iter   2: F=-120716.852982 eV  dr2=3.02e3  M=3.261 μB ∫|m|=3.428 μB
SCF iter   9: F=-115853.007632 eV  dr2=8.98e3  M=0.054 μB ∫|m|=0.380 μB
SCF iter  17: F=-124397.444244 eV  dr2=5.52e-7  M=4.000 μB ∫|m|=4.116 μB
SCF converged after 17 iterations
Magnetization: 4.0000 μB (236.0000 up, 232.0000 down)
Absolute magnetization: 4.1196 μB (∫|ρ↑−ρ↓|, with the PAW one-centre terms)
E sigma→0 (E₀):  -124397.444244 eV

Our DFT code, spin-polarised r²SCAN+U with U in eV of Yb 3.3 (matched to HSE06), polymorph S42, a start without moments: nominal charges (some lines and columns)
Crystal: 50 atoms, lattice volume = 722.887 Å³
SCF iter   1: dr2=2.36e4  M=0.000 μB ∫|m|=0.000 μB
SCF iter   2: dr2=8.32e3  M=0.000 μB ∫|m|=0.000 μB
SCF iter  10: F=-124395.477845 eV  dr2=6.84e-1  M=-0.000 μB ∫|m|=4.108 μB
SCF iter  18: F=-124397.444264 eV  dr2=5.29e-8  M=0.000 μB ∫|m|=4.111 μB
SCF converged after 18 iterations
Magnetization: 0.0000 μB (234.0000 up, 234.0000 down)
Absolute magnetization: 4.1144 μB (∫|ρ↑−ρ↓|, with the PAW one-centre terms)
E sigma→0 (E₀):  -124397.444264 eV

Our DFT code, spin-polarised r²SCAN+U with U in eV of Yb 3.3 (matched to HSE06), polymorph S42, seeded moments: last state (some lines and columns)
Crystal: 50 atoms, lattice volume = 722.887 Å³
Starting moments: Σ|m| = 3.88 μB on 4 of 50 sites
SCF iter   1: dr2=2.34e4  M=1.371 μB ∫|m|=1.472 μB
SCF iter   2: dr2=9.08e2  M=1.335 μB ∫|m|=1.751 μB
SCF iter  10: F=-124380.300627 eV  dr2=3.78e1  M=4.000 μB ∫|m|=4.165 μB
SCF iter  19: F=-124397.444231 eV  dr2=1.32e-6  M=4.000 μB ∫|m|=4.116 μB
SCF converged after 19 iterations
Magnetization: 4.0000 μB (236.0000 up, 232.0000 down)
Absolute magnetization: 4.1195 μB (∫|ρ↑−ρ↓|, with the PAW one-centre terms)
E sigma→0 (E₀):  -124397.444231 eV

Our DFT code, spin-polarised r²SCAN+U with U in eV of Yb 3.32 (matched to HSE06), polymorph F1 (state F1-SQS), seeded moments: free atoms (some lines and columns)
Crystal: 50 atoms, lattice volume = 681.145 Å³
Starting moments: Σ|m| = 3.59 μB on 4 of 50 sites
SCF iter   1: F=-98441.188837 eV  dr2=2.52e4  M=0.315 μB ∫|m|=0.429 μB
SCF iter   2: F=-122552.643785 eV  dr2=1.46e3  M=8.529 μB ∫|m|=8.804 μB
SCF iter  29: F=-124397.204070 eV  dr2=1.63e-1  M=2.000 μB ∫|m|=4.109 μB
SCF iter  57: F=-124397.321789 eV  dr2=6.64e-7  M=2.000 μB ∫|m|=4.107 μB
SCF converged after 57 iterations
Magnetization: 2.0000 μB (235.0000 up, 233.0000 down)
Absolute magnetization: 4.1096 μB (∫|ρ↑−ρ↓|, with the PAW one-centre terms)
E sigma→0 (E₀):  -124397.321789 eV

Our DFT code, spin-polarised r²SCAN+U with U in eV of Yb 3.32 (matched to HSE06), polymorph F1 (state F1-SQS), a start without moments: nominal charges (some lines and columns)
Crystal: 50 atoms, lattice volume = 681.145 Å³
SCF iter   1: dr2=2.51e4  M=0.000 μB ∫|m|=0.000 μB
SCF iter   2: dr2=9.75e4  M=0.000 μB ∫|m|=0.000 μB
SCF iter  12: F=-124397.441331 eV  dr2=1.30e-4  M=0.000 μB ∫|m|=4.119 μB
SCF iter  23: F=-124397.511859 eV  dr2=6.54e-9  M=0.000 μB ∫|m|=4.115 μB
SCF converged after 23 iterations
Magnetization: 0.0000 μB (234.0000 up, 234.0000 down)
Absolute magnetization: 4.1185 μB (∫|ρ↑−ρ↓|, with the PAW one-centre terms)
E sigma→0 (E₀):  -124397.511859 eV

Our DFT code, spin-polarised r²SCAN+U with U in eV of Yb 3.32 (matched to HSE06), polymorph F1 (state F1-SQS), seeded moments: last state (some lines and columns)
Crystal: 50 atoms, lattice volume = 681.145 Å³
Starting moments: Σ|m| = 3.89 μB on 4 of 50 sites
SCF iter   1: dr2=2.48e4  M=1.415 μB ∫|m|=1.532 μB
SCF iter   2: dr2=9.45e2  M=1.987 μB ∫|m|=2.360 μB
SCF iter  15: F=-124373.361691 eV  dr2=2.58e1  M=2.000 μB ∫|m|=4.259 μB
SCF iter  28: F=-124397.511807 eV  dr2=3.09e-5  M=4.000 μB ∫|m|=4.116 μB
SCF converged after 28 iterations
Magnetization: 4.0000 μB (236.0000 up, 232.0000 down)
Absolute magnetization: 4.1194 μB (∫|ρ↑−ρ↓|, with the PAW one-centre terms)
E sigma→0 (E₀):  -124397.511807 eV

Our DFT code, spin-polarised r²SCAN+U with U in eV of Yb 3.33 (matched to HSE06), polymorph F3 (state F3-1), seeded moments: free atoms (some lines and columns)
Crystal: 50 atoms, lattice volume = 675.754 Å³
Starting moments: Σ|m| = 3.62 μB on 4 of 50 sites
SCF iter   1: F=-108207.170943 eV  dr2=1.47e4  M=0.432 μB ∫|m|=0.779 μB
SCF iter   2: F=-122658.914576 eV  dr2=1.28e3  M=1.027 μB ∫|m|=1.324 μB
SCF iter  12: F=-124365.599554 eV  dr2=2.28e1  M=-2.000 μB ∫|m|=4.103 μB
SCF iter  22: F=-124397.432516 eV  dr2=2.60e-8  M=2.000 μB ∫|m|=4.113 μB
SCF converged after 22 iterations
Magnetization: 2.0000 μB (235.0000 up, 233.0000 down)
Absolute magnetization: 4.1164 μB (∫|ρ↑−ρ↓|, with the PAW one-centre terms)
E sigma→0 (E₀):  -124397.432516 eV

Our DFT code, spin-polarised r²SCAN+U with U in eV of Yb 3.33 (matched to HSE06), polymorph F3 (state F3-1), a start without moments: nominal charges (some lines and columns)
Crystal: 50 atoms, lattice volume = 675.754 Å³
SCF iter   1: dr2=1.48e4  M=0.000 μB ∫|m|=0.000 μB
SCF iter   2: dr2=2.32e3  M=0.000 μB ∫|m|=0.000 μB
SCF iter   9: dr2=1.40e2  M=0.722 μB ∫|m|=0.926 μB
SCF iter  17: F=-124397.385803 eV  dr2=8.19e-8  M=2.000 μB ∫|m|=4.114 μB
SCF converged after 17 iterations
Magnetization: 2.0000 μB (235.0000 up, 233.0000 down)
Absolute magnetization: 4.1170 μB (∫|ρ↑−ρ↓|, with the PAW one-centre terms)
E sigma→0 (E₀):  -124397.385803 eV

Our DFT code, spin-polarised r²SCAN+U with U in eV of Yb 3.33 (matched to HSE06), polymorph F3 (state F3-1), seeded moments: last state (some lines and columns)
Crystal: 50 atoms, lattice volume = 675.754 Å³
Starting moments: Σ|m| = 3.9 μB on 4 of 50 sites
SCF iter   1: dr2=1.47e4  M=0.463 μB ∫|m|=0.788 μB
SCF iter   2: dr2=1.26e3  M=1.128 μB ∫|m|=1.567 μB
SCF iter  13: F=-124396.665255 eV  dr2=2.01e0  M=4.000 μB ∫|m|=4.147 μB
SCF iter  25: F=-124397.432503 eV  dr2=9.43e-6  M=4.000 μB ∫|m|=4.115 μB
SCF converged after 25 iterations
Magnetization: 4.0000 μB (236.0000 up, 232.0000 down)
Absolute magnetization: 4.1180 μB (∫|ρ↑−ρ↓|, with the PAW one-centre terms)
E sigma→0 (E₀):  -124397.432503 eV

Our DFT code, spin-polarised r²SCAN+U with U in eV of Yb 3.31 (matched to HSE06), polymorph S25, seeded moments: free atoms (some lines and columns)
Crystal: 25 atoms, lattice volume = 339.565 Å³
Starting moments: Σ|m| = 1.81 μB on 2 of 25 sites
SCF iter   1: F=-54079.202990 eV  dr2=7.36e3  M=0.238 μB ∫|m|=0.390 μB
SCF iter   2: F=-61322.130346 eV  dr2=6.48e2  M=0.069 μB ∫|m|=0.564 μB
SCF iter  10: F=-62153.254040 eV  dr2=3.19e1  M=2.000 μB ∫|m|=2.042 μB
SCF iter  19: F=-62198.699291 eV  dr2=4.08e-7  M=0.000 μB ∫|m|=2.055 μB
SCF converged after 19 iterations
Magnetization: 0.0000 μB (117.0000 up, 117.0000 down)
Absolute magnetization: 2.0570 μB (∫|ρ↑−ρ↓|, with the PAW one-centre terms)
E sigma→0 (E₀):  -62198.699291 eV

Our DFT code, spin-polarised r²SCAN+U with U in eV of Yb 3.31 (matched to HSE06), polymorph S25, a start without moments: nominal charges (some lines and columns)
Crystal: 25 atoms, lattice volume = 339.565 Å³
SCF iter   1: dr2=7.42e3  M=0.000 μB ∫|m|=0.000 μB
SCF iter   2: dr2=1.23e3  M=0.000 μB ∫|m|=0.000 μB
SCF iter   9: dr2=2.98e0  M=1.640 μB ∫|m|=1.670 μB
SCF iter  16: F=-62198.699303 eV  dr2=3.68e-7  M=2.000 μB ∫|m|=2.057 μB
SCF converged after 16 iterations
Magnetization: 2.0000 μB (118.0000 up, 116.0000 down)
Absolute magnetization: 2.0591 μB (∫|ρ↑−ρ↓|, with the PAW one-centre terms)
E sigma→0 (E₀):  -62198.699303 eV

Our DFT code, spin-polarised r²SCAN+U with U in eV of Yb 3.31 (matched to HSE06), polymorph S25, seeded moments: last state (some lines and columns)
Crystal: 25 atoms, lattice volume = 339.565 Å³
Starting moments: Σ|m| = 1.95 μB on 2 of 25 sites
SCF iter   1: dr2=7.37e3  M=0.274 μB ∫|m|=0.400 μB
SCF iter   2: dr2=6.37e2  M=0.062 μB ∫|m|=0.646 μB
SCF iter  11: F=-62190.191200 eV  dr2=4.64e0  M=2.000 μB ∫|m|=2.064 μB
SCF iter  20: F=-62198.699285 eV  dr2=2.43e-5  M=2.000 μB ∫|m|=2.057 μB
SCF converged after 20 iterations
Magnetization: 2.0000 μB (118.0000 up, 116.0000 down)
Absolute magnetization: 2.0591 μB (∫|ρ↑−ρ↓|, with the PAW one-centre terms)
E sigma→0 (E₀):  -62198.699285 eV

Our DFT code, spin-polarised r²SCAN+U with U in eV of Yb 3.33 (matched to HSE06), polymorph S28, seeded moments: free atoms (some lines and columns)
Crystal: 50 atoms, lattice volume = 674.096 Å³
Starting moments: Σ|m| = 3.64 μB on 4 of 50 sites
SCF iter   1: F=-110192.917031 eV  dr2=1.29e4  M=5.156 μB ∫|m|=5.408 μB
SCF iter   2: F=-122886.938672 eV  dr2=1.09e3  M=0.148 μB ∫|m|=0.965 μB
SCF iter  12: F=-124332.912743 eV  dr2=6.03e1  M=4.000 μB ∫|m|=4.100 μB
SCF iter  23: F=-124397.281643 eV  dr2=2.88e-8  M=0.000 μB ∫|m|=4.114 μB
SCF converged after 23 iterations
Magnetization: 0.0000 μB (234.0000 up, 234.0000 down)
Absolute magnetization: 4.1174 μB (∫|ρ↑−ρ↓|, with the PAW one-centre terms)
E sigma→0 (E₀):  -124397.281643 eV

Our DFT code, spin-polarised r²SCAN+U with U in eV of Yb 3.33 (matched to HSE06), polymorph S28, a start without moments: nominal charges (some lines and columns)
Crystal: 50 atoms, lattice volume = 674.096 Å³
SCF iter   1: dr2=1.45e4  M=0.000 μB ∫|m|=0.000 μB
SCF iter   2: dr2=8.17e3  M=0.000 μB ∫|m|=0.000 μB
SCF iter   9: dr2=8.06e1  M=0.375 μB ∫|m|=0.387 μB
SCF iter  17: F=-124397.321649 eV  dr2=2.84e-8  M=4.000 μB ∫|m|=4.115 μB
SCF converged after 17 iterations
Magnetization: 4.0000 μB (236.0000 up, 232.0000 down)
Absolute magnetization: 4.1179 μB (∫|ρ↑−ρ↓|, with the PAW one-centre terms)
E sigma→0 (E₀):  -124397.321649 eV

Our DFT code, spin-polarised r²SCAN+U with U in eV of Yb 3.33 (matched to HSE06), polymorph S28, seeded moments: last state (some lines and columns)
Crystal: 50 atoms, lattice volume = 674.096 Å³
Starting moments: Σ|m| = 3.89 μB on 4 of 50 sites
SCF iter   1: dr2=1.30e4  M=5.180 μB ∫|m|=5.427 μB
SCF iter   2: dr2=1.08e3  M=0.150 μB ∫|m|=1.183 μB
SCF iter  12: F=-124353.186348 eV  dr2=3.52e1  M=4.000 μB ∫|m|=4.095 μB
SCF iter  22: F=-124397.321615 eV  dr2=9.72e-6  M=4.000 μB ∫|m|=4.115 μB
SCF converged after 22 iterations
Magnetization: 4.0000 μB (236.0000 up, 232.0000 down)
Absolute magnetization: 4.1178 μB (∫|ρ↑−ρ↓|, with the PAW one-centre terms)
E sigma→0 (E₀):  -124397.321615 eV

Our DFT code, spin-polarised r²SCAN+U with U in eV of Yb 3.33 (matched to HSE06), polymorph S30, seeded moments: free atoms (some lines and columns)
Crystal: 50 atoms, lattice volume = 686.426 Å³
Starting moments: Σ|m| = 3.6 μB on 4 of 50 sites
SCF iter   1: F=-90905.719520 eV  dr2=3.30e4  M=2.275 μB ∫|m|=2.443 μB
SCF iter   2: F=-122534.751323 eV  dr2=1.60e3  M=0.635 μB ∫|m|=0.888 μB
SCF iter  12: F=-124397.158156 eV  dr2=4.57e-3  M=2.000 μB ∫|m|=4.124 μB
SCF iter  22: F=-124397.344100 eV  dr2=4.33e-8  M=2.000 μB ∫|m|=4.114 μB
SCF converged after 22 iterations
Magnetization: 2.0000 μB (235.0000 up, 233.0000 down)
Absolute magnetization: 4.1171 μB (∫|ρ↑−ρ↓|, with the PAW one-centre terms)
E sigma→0 (E₀):  -124397.344100 eV

Our DFT code, spin-polarised r²SCAN+U with U in eV of Yb 3.33 (matched to HSE06), polymorph S30, a start without moments: nominal charges (some lines and columns)
Crystal: 50 atoms, lattice volume = 686.426 Å³
SCF iter   1: dr2=3.36e4  M=0.000 μB ∫|m|=0.000 μB
SCF iter   2: dr2=4.51e5  M=0.000 μB ∫|m|=0.000 μB
SCF iter   9: dr2=7.96e1  M=-0.077 μB ∫|m|=1.179 μB
SCF iter  17: F=-124397.344143 eV  dr2=9.84e-9  M=4.000 μB ∫|m|=4.115 μB
SCF converged after 17 iterations
Magnetization: 4.0000 μB (236.0000 up, 232.0000 down)
Absolute magnetization: 4.1186 μB (∫|ρ↑−ρ↓|, with the PAW one-centre terms)
E sigma→0 (E₀):  -124397.344143 eV

Our DFT code, spin-polarised r²SCAN+U with U in eV of Yb 3.33 (matched to HSE06), polymorph S30, seeded moments: last state (some lines and columns)
Crystal: 50 atoms, lattice volume = 686.426 Å³
Starting moments: Σ|m| = 3.89 μB on 4 of 50 sites
SCF iter   1: dr2=3.33e4  M=1.127 μB ∫|m|=1.362 μB
SCF iter   2: dr2=1.55e3  M=1.688 μB ∫|m|=1.935 μB
SCF iter  14: F=-124191.053329 eV  dr2=1.77e2  M=4.000 μB ∫|m|=4.323 μB
SCF iter  27: F=-124397.344141 eV  dr2=9.18e-9  M=4.000 μB ∫|m|=4.115 μB
SCF converged after 27 iterations
Magnetization: 4.0000 μB (236.0000 up, 232.0000 down)
Absolute magnetization: 4.1185 μB (∫|ρ↑−ρ↓|, with the PAW one-centre terms)
E sigma→0 (E₀):  -124397.344141 eV

Our DFT code, spin-polarised r²SCAN+U with U in eV of Yb 3.31 (matched to HSE06), polymorph S40, seeded moments: free atoms (some lines and columns)
Crystal: 50 atoms, lattice volume = 715.223 Å³
Starting moments: Σ|m| = 3.59 μB on 4 of 50 sites
SCF iter   1: F=-108014.123834 eV  dr2=1.49e4  M=0.325 μB ∫|m|=0.623 μB
SCF iter   2: F=-122335.751595 eV  dr2=1.60e3  M=0.704 μB ∫|m|=1.326 μB
SCF iter  11: F=-124397.107724 eV  dr2=2.27e-2  M=0.000 μB ∫|m|=4.111 μB
SCF iter  21: F=-124397.396761 eV  dr2=7.98e-10  M=0.000 μB ∫|m|=4.114 μB
SCF converged after 21 iterations
Magnetization: 0.0000 μB (234.0000 up, 234.0000 down)
Absolute magnetization: 4.1175 μB (∫|ρ↑−ρ↓|, with the PAW one-centre terms)
E sigma→0 (E₀):  -124397.396761 eV

Our DFT code, spin-polarised r²SCAN+U with U in eV of Yb 3.31 (matched to HSE06), polymorph S40, a start without moments: nominal charges (some lines and columns)
Crystal: 50 atoms, lattice volume = 715.223 Å³
SCF iter   1: dr2=1.49e4  M=0.000 μB ∫|m|=0.000 μB
SCF iter   2: dr2=3.66e3  M=0.000 μB ∫|m|=0.000 μB
SCF iter   9: dr2=5.37e1  M=-2.813 μB ∫|m|=2.889 μB
SCF iter  16: F=-124397.396889 eV  dr2=5.62e-8  M=-4.000 μB ∫|m|=4.115 μB
SCF converged after 16 iterations
Magnetization: -4.0000 μB (232.0000 up, 236.0000 down)
Absolute magnetization: 4.1185 μB (∫|ρ↑−ρ↓|, with the PAW one-centre terms)
E sigma→0 (E₀):  -124397.396889 eV

Our DFT code, spin-polarised r²SCAN+U with U in eV of Yb 3.31 (matched to HSE06), polymorph S40, seeded moments: last state (some lines and columns)
Crystal: 50 atoms, lattice volume = 715.223 Å³
Starting moments: Σ|m| = 3.88 μB on 4 of 50 sites
SCF iter   1: dr2=1.49e4  M=0.357 μB ∫|m|=0.646 μB
SCF iter   2: dr2=1.56e3  M=0.731 μB ∫|m|=1.441 μB
SCF iter  14: F=-124380.059813 eV  dr2=1.78e1  M=3.086 μB ∫|m|=3.207 μB
SCF iter  27: F=-124397.396829 eV  dr2=2.72e-6  M=4.000 μB ∫|m|=4.115 μB
SCF converged after 27 iterations
Magnetization: 4.0000 μB (236.0000 up, 232.0000 down)
Absolute magnetization: 4.1185 μB (∫|ρ↑−ρ↓|, with the PAW one-centre terms)
E sigma→0 (E₀):  -124397.396829 eV

Our DFT code, spin-polarised r²SCAN+U with U in eV of Yb 3.29 (matched to HSE06), polymorph S69, seeded moments: free atoms (some lines and columns)
Crystal: 25 atoms, lattice volume = 355.738 Å³
Starting moments: Σ|m| = 1.81 μB on 2 of 25 sites
SCF iter   1: F=-53711.008738 eV  dr2=7.75e3  M=0.001 μB ∫|m|=0.140 μB
SCF iter   2: F=-58633.258977 eV  dr2=3.53e3  M=0.076 μB ∫|m|=0.161 μB
SCF iter  14: F=-62198.066709 eV  dr2=9.90e-1  M=2.000 μB ∫|m|=2.060 μB
SCF iter  27: F=-62198.678386 eV  dr2=1.20e-6  M=2.000 μB ∫|m|=2.058 μB
SCF converged after 27 iterations
Magnetization: 2.0000 μB (118.0000 up, 116.0000 down)
Absolute magnetization: 2.0599 μB (∫|ρ↑−ρ↓|, with the PAW one-centre terms)
E sigma→0 (E₀):  -62198.678386 eV

Our DFT code, spin-polarised r²SCAN+U with U in eV of Yb 3.29 (matched to HSE06), polymorph S69, a start without moments: nominal charges (some lines and columns)
Crystal: 25 atoms, lattice volume = 355.738 Å³
SCF iter   1: dr2=7.75e3  M=0.000 μB ∫|m|=0.000 μB
SCF iter   2: dr2=3.50e3  M=0.000 μB ∫|m|=0.000 μB
SCF iter  41: F=-62195.240030 eV  dr2=3.57e-1  M=0.000 μB ∫|m|=0.000 μB
SCF iter  80: F=-62195.593594 eV  dr2=1.98e-6  M=0.000 μB ∫|m|=0.000 μB
SCF converged after 80 iterations
Magnetization: 0.0000 μB (117.0000 up, 117.0000 down)
Absolute magnetization: 0.0000 μB (∫|ρ↑−ρ↓|)
E sigma→0 (E₀):  -62195.576015 eV

Our DFT code, spin-polarised r²SCAN+U with U in eV of Yb 3.29 (matched to HSE06), polymorph S69, seeded moments: last state (some lines and columns)
Crystal: 25 atoms, lattice volume = 355.738 Å³
Starting moments: Σ|m| = 1.94 μB on 2 of 25 sites
SCF iter   1: dr2=7.75e3  M=0.001 μB ∫|m|=0.156 μB
SCF iter   2: dr2=3.54e3  M=0.075 μB ∫|m|=0.161 μB
SCF iter  12: F=-62198.425764 eV  dr2=6.32e-1  M=2.000 μB ∫|m|=2.066 μB
SCF iter  23: F=-62198.677847 eV  dr2=9.76e-7  M=2.000 μB ∫|m|=2.058 μB
SCF converged after 23 iterations
Magnetization: 2.0000 μB (118.0000 up, 116.0000 down)
Absolute magnetization: 2.0599 μB (∫|ρ↑−ρ↓|, with the PAW one-centre terms)
E sigma→0 (E₀):  -62198.677847 eV

Our DFT code, spin-polarised r²SCAN+U with U in eV of Yb 3.3 (matched to HSE06), polymorph S78, seeded moments: free atoms (some lines and columns)
Crystal: 50 atoms, lattice volume = 710.167 Å³
Starting moments: Σ|m| = 3.61 μB on 4 of 50 sites
SCF iter   1: F=-100759.937247 eV  dr2=2.28e4  M=0.277 μB ∫|m|=0.417 μB
SCF iter   2: F=-119504.596397 eV  dr2=4.13e3  M=1.963 μB ∫|m|=2.134 μB
SCF iter  14: F=-118916.690335 eV  dr2=4.85e3  M=11.060 μB ∫|m|=11.212 μB
SCF iter  26: F=-124397.299656 eV  dr2=3.61e-7  M=4.000 μB ∫|m|=4.117 μB
SCF converged after 26 iterations
Magnetization: 4.0000 μB (236.0000 up, 232.0000 down)
Absolute magnetization: 4.1206 μB (∫|ρ↑−ρ↓|, with the PAW one-centre terms)
E sigma→0 (E₀):  -124397.299656 eV

Our DFT code, spin-polarised r²SCAN+U with U in eV of Yb 3.3 (matched to HSE06), polymorph S78, a start without moments: nominal charges (some lines and columns)
Crystal: 50 atoms, lattice volume = 710.167 Å³
SCF iter   1: dr2=2.28e4  M=0.000 μB ∫|m|=0.000 μB
SCF iter   2: dr2=1.60e5  M=0.000 μB ∫|m|=0.000 μB
SCF iter  12: F=-124356.238637 eV  dr2=3.75e1  M=2.000 μB ∫|m|=4.179 μB
SCF iter  22: F=-124397.299734 eV  dr2=4.98e-8  M=0.000 μB ∫|m|=4.111 μB
SCF converged after 22 iterations
Magnetization: 0.0000 μB (234.0000 up, 234.0000 down)
Absolute magnetization: 4.1145 μB (∫|ρ↑−ρ↓|, with the PAW one-centre terms)
E sigma→0 (E₀):  -124397.299734 eV

Our DFT code, spin-polarised r²SCAN+U with U in eV of Yb 3.3 (matched to HSE06), polymorph S78, seeded moments: last state (some lines and columns)
Crystal: 50 atoms, lattice volume = 710.167 Å³
Starting moments: Σ|m| = 3.88 μB on 4 of 50 sites
SCF iter   1: dr2=2.23e4  M=1.233 μB ∫|m|=1.363 μB
SCF iter   2: dr2=1.64e3  M=1.458 μB ∫|m|=2.155 μB
SCF iter  22: F=-124395.728773 eV  dr2=2.21e0  M=4.000 μB ∫|m|=4.159 μB
SCF iter  43: F=-124397.299558 eV  dr2=4.65e-6  M=4.000 μB ∫|m|=4.117 μB
SCF converged after 43 iterations
Magnetization: 4.0000 μB (236.0000 up, 232.0000 down)
Absolute magnetization: 4.1206 μB (∫|ρ↑−ρ↓|, with the PAW one-centre terms)
E sigma→0 (E₀):  -124397.299558 eV
